# A search for the first reaction for F2-1: Cs8Sr2Mn2HgPb3Br24

Its self-consistent runs, the preliminary ones and those for corrections included. Energies and band edges depend on the cutoff and k-points, and different programs and functionals share no zero
| Program | Functional | Cutoff (eV) | Cell | Å³/atom | k-points | Energy (eV) | Pressure (GPa) | Largest force (eV/Å) |
| --- | --- | --- | --- | --- | --- | --- | --- | --- |
| VASP | r2scan+rvv10 (spin) | 500 | Cs14Hg6Br26 | 41.017 | 2 | −1067.75777 |  | 0.0660 |
| VASP | r2scan+rvv10 | 600 | Cs14Hg6Br26 | 38.597 | 2 | −1068.10421 | 0.024 | 0.0049 |
| VASP | r2scan+rvv10 | 600 | Cs14Hg6Br26 | 38.597 | 6 | −1068.10812 | 0.038 | 0.0046 |
| VASP | r2scan+rvv10 (spin) | 500 | Cs6Hg6Br18 | 38.167 | 4 | −720.22051 |  | 0.0595 |
| VASP | r2scan+rvv10 | 600 | Cs6Hg6Br18 | 36.256 | 3 | −720.37319 | 0.025 | 0.0071 |
| VASP | r2scan+rvv10 | 600 | Cs6Hg6Br18 | 36.256 | 9 | −720.43742 | −0.017 | 0.0171 |
| VASP | r2scan+rvv10 (spin) | 500 | Cs2Mn2Br6 | 33.256 | 6 | −179.16561 |  | 0.0202 |
| VASP | r2scan+rvv10 (spin) | 600 | Cs2Mn2Br6 | 32.061 | 4 | −179.17616 | 0.027 | 0.0009 |
| VASP | r2scan+rvv10 (spin) | 500 | Cs2Mn2Br6 | 32.061 | 6 | −179.26619 |  | 0.0137 |
| VASP | r2scan+rvv10 (spin) | 500 | Cs2Mn2Br6 | 32.061 | 6 | −179.19415 |  | 0.0083 |
| VASP | r2scan+rvv10 (spin) | 500 | Cs4Mn4Br12 | 32.061 | 12 | −358.47068 |  | 0.1271 |
| VASP | r2scan+rvv10 (spin) | 500 | Cs2Mn2Br6 | 32.061 | 12 | −179.19605 |  | 0.0068 |
| VASP | r2scan+rvv10 (spin) | 600 | Cs2Mn2Br6 | 32.061 | 12 | −179.28892 | −0.206 | 0.0090 |
| VASP | r2scan+rvv10 (spin) | 500 | Cs4Pb4Br12 | 38.512 | 5 | −513.87940 |  | 0.0308 |
| VASP | r2scan+rvv10 | 600 | Cs4Pb4Br12 | 36.936 | 4 | −513.97778 | 0.017 | 0.0114 |
| VASP | r2scan+rvv10 | 600 | Cs4Pb4Br12 | 36.936 | 14 | −513.96605 | 0.038 | 0.0125 |
| VASP | r2scan+rvv10 (spin) | 500 | Sr8Cs4Br20 | 34.530 | 5 | −598.33726 |  | 0.0322 |
| VASP | r2scan+rvv10 | 600 | Sr8Cs4Br20 | 33.548 | 3 | −598.40547 | 0.010 | 0.0053 |
| VASP | r2scan+rvv10 | 600 | Sr8Cs4Br20 | 33.548 | 10 | −598.41346 | 0.011 | 0.0057 |
| VASP | r2scan+rvv10 | 600 | O1H2 | 650.000 | 1 | −15.06425 | −0.002 | 0.0013 |
| VASP | r2scan+rvv10 | 600 | O1H2 | 650.000 | 1 | −15.06427 | −0.002 | 0.0012 |
| VASP | r2scan+rvv10 (spin) | 500 | H24O12 | 7.553 | 6 | −189.25167 |  | 0.1471 |
| VASP | r2scan+rvv10 | 600 | H24O12 | 7.623 | 6 | −189.36414 | 0.038 | 0.0126 |
| VASP | r2scan+rvv10 | 600 | H24O12 | 7.623 | 16 | −189.36403 | −0.232 | 0.0126 |
| VASP | r2scan+rvv10 (spin) | 500 | H24O12 | 7.799 | 6 | −189.14530 |  | 0.1302 |
| VASP | r2scan+rvv10 | 600 | H24O12 | 7.701 | 6 | −189.29032 | 0.011 | 0.0062 |
| VASP | r2scan+rvv10 | 600 | H24O12 | 7.701 | 18 | −189.29003 | −0.193 | 0.0065 |
| VASP | r2scan+rvv10 (spin) | 500 | H8O4 | 6.227 | 12 | −63.04217 |  | 0.1829 |
| VASP | r2scan+rvv10 | 600 | H8O4 | 6.065 | 12 | −63.09342 | 0.128 | 0.0228 |
| VASP | r2scan+rvv10 | 600 | H8O4 | 6.065 | 40 | −63.09315 | −0.150 | 0.0230 |
| VASP | r2scan+rvv10 (spin) | 500 | Cs12Hg4Br20 | 41.649 | 3 | −827.74237 |  | 0.0558 |
| VASP | r2scan+rvv10 | 600 | Cs12Hg4Br20 | 39.653 | 3 | −827.92661 | 0.025 | 0.0140 |
| VASP | r2scan+rvv10 | 600 | Cs12Hg4Br20 | 39.653 | 9 | −827.93116 | 0.035 | 0.0116 |
| VASP | r2scan+rvv10 (spin) | 500 | Sr4H8Br8O4 | 18.997 | 8 | −275.97466 |  | 0.1479 |
| VASP | r2scan+rvv10 | 600 | Sr4H8Br8O4 | 18.529 | 6 | −276.04526 | 0.013 | 0.0032 |
| VASP | r2scan+rvv10 | 600 | Sr4H8Br8O4 | 18.529 | 18 | −276.05371 | −0.047 | 0.0033 |
| VASP | r2scan+rvv10 (spin) | 500 | Cs8Hg4Br16 | 41.567 | 5 | −653.85237 |  | 0.0666 |
| VASP | r2scan+rvv10 | 600 | Cs8Hg4Br16 | 39.213 | 3 | −653.99998 | 0.031 | 0.0043 |
| VASP | r2scan+rvv10 | 600 | Cs8Hg4Br16 | 39.213 | 10 | −654.00865 | 0.046 | 0.0049 |
| VASP | r2scan+rvv10 (spin) | 500 | Cs6Mn2Br10 | 40.163 | 4 | −352.78245 |  | 0.0141 |
| VASP | r2scan+rvv10 (spin) | 600 | Cs6Mn2Br10 | 38.404 | 3 | −352.85669 | 0.008 | 0.0009 |
| VASP | r2scan+rvv10 (spin) | 500 | Cs6Mn2Br10 | 38.404 | 4 | −352.84228 |  | 0.0036 |
| VASP | r2scan+rvv10 (spin) | 500 | Cs6Mn2Br10 | 38.404 | 4 | −352.84185 |  | 0.0021 |
| VASP | r2scan+rvv10 (spin) | 500 | Cs12Mn4Br20 | 38.404 | 3 | −705.68331 |  | 0.0018 |
| VASP | r2scan+rvv10 (spin) | 600 | Cs6Mn2Br10 | 38.404 | 8 | −352.86246 | 0.000 | 0.0008 |
| VASP | r2scan+rvv10 (spin) | 500 | Cs2Pb4Br10 | 35.542 | 5 | −426.89856 |  | 0.0271 |
| VASP | r2scan+rvv10 | 600 | Cs2Pb4Br10 | 33.509 | 3 | −427.00223 | 0.027 | 0.0020 |
| VASP | r2scan+rvv10 | 600 | Cs2Pb4Br10 | 33.509 | 9 | −427.00117 | 0.036 | 0.0039 |
| VASP | r2scan+rvv10 (spin) | 500 | Sr2H8Br4O4 | 14.496 | 8 | −169.71265 |  | 0.1930 |
| VASP | r2scan+rvv10 | 600 | Sr2H8Br4O4 | 14.253 | 7 | −169.76383 | −0.016 | 0.0107 |
| VASP | r2scan+rvv10 | 600 | Sr2H8Br4O4 | 14.253 | 23 | −169.77253 | −0.093 | 0.0117 |
